# Charges and bonding: Sc3Si2As3F32, polymorph S6

Calculated with VASP (r²SCAN+rVV10, r²SCAN and HSE06).

The nominal charges in Sc3Si2As3F32 are Sc +3, Si +4, As +5 and F -1.

Charges and bonding of Sc3Si2As3F32 in polymorph S6
Structure: S6 (P1), 40 atoms
Method: Bader basins of the density in r²SCAN with rVV10, by critic2

Bader charges (e) and basin volumes (Å³), as each element's mean (± is the change with lighter settings and to HSE06, and at least 0.01)
Sc: +2.28 ± 0.05, nominal charge +3, volume 8.3
Si: +3.29 ± 0.01, nominal charge +4, volume 2.9
As: +3.26 ± 0.04, nominal charge +5, volume 5.2, sites from +3.25 to +3.27
F: -0.73 ± 0.01, nominal charge -1, volume 16.7, sites from -0.83 to -0.64
Nominal charges are assumed with the formula, for every polymorph alike, and need not be this structure's oxidation states

Hirshfeld charges (e), as each element's mean
Sc +0.61, Si +0.54, As +0.83, F -0.17

Least density on the line between neighbours (e/Å³), as a mean, with their mean distance and the ELF there
Si–F: 1.14 at 1.56 Å, ELF 0.75
As–F: 1.10 at 1.75 Å, ELF 0.63
Sc–F: 0.46 at 2.08 Å, ELF 0.10
Only the outer shell of Si counts in this ELF, which raises it beside that element even where a bond is ionic. A high value there doesn't show covalent bonding.

Range of the smooth density's electrostatic energy at the nuclei, among each element's sites (eV; not core levels: no exchange, correlation or one-centre terms)
Sc 0.39, Si 0.43, As 0.73, F 1.28

Wall time and hardware
Rough PBE steps, only to start the orbitals (for the charges), in VASP at 600 eV, 40 atoms of S6 (P1), 10 k-points, 192 bands: 170 s on 16 CPU cores (AMD EPYC)
r²SCAN+rVV10, self-consistent (for the charges), in VASP at 600 eV, 40 atoms of S6 (P1), 10 k-points, 192 bands: 266 s on 16 CPU cores (AMD EPYC)
r²SCAN+rVV10, ELF of converged orbitals (for the charges), in VASP at 600 eV, 40 atoms of S6 (P1), 10 k-points, 192 bands: 8 s on 16 CPU cores (AMD EPYC)
Rough PBE steps, only to start the orbitals (for the charges' error bars), in VASP at 500 eV, 40 atoms of S6 (P1), 4 k-points, 191 bands: 59 s on 16 CPU cores (AMD EPYC)
r²SCAN, self-consistent (for the charges' error bars), in VASP at 500 eV, 40 atoms of S6 (P1), 4 k-points, 191 bands: 79 s on 16 CPU cores (AMD EPYC)
HSE06, self-consistent from converged r²SCAN orbitals (for the charges' error bars), in VASP at 500 eV, 40 atoms of S6 (P1), 4 k-points, 176 bands: 1290 s on 16 CPU cores (AMD EPYC)
Bader basins in critic2, 40 atoms of S6 (P1), grid 108×108×162: 6.9 s with 16 CPU threads (AMD EPYC)
Hirshfeld charges in critic2, 40 atoms of S6 (P1), grid 108×108×162: 8.5 s with 16 CPU threads (AMD EPYC)
